# Local structure and the atoms' vibrations: Cs8Sr2Mn2HgPb3Br24, polymorph S594

The nominal charges in Cs8Sr2Mn2HgPb3Br24 are Cs +1, Sr +2, Mn +2, Hg +2, Pb +2 and Br -1.

Local structure and the atoms' vibrations of polymorph S594: near contacts, from the learned potential's harmonic phonons
| Pair | Contacts in the primitive cell | Mean length (Å) | Static variance (Å²) | Thermal σ² at 20 K (Å²) | At 300 K | Range of lengths (Å) | Range of σ² at 300 K |
| --- | --- | --- | --- | --- | --- | --- | --- |
| Mn–Br | 12 | 2.721 | 0.0089 | 0.0044 | 0.0208 | 2.611 to 2.897 | 0.0083 to 0.0454 |
| Sr–Br | 12 | 2.972 | 0.0026 | 0.0027 | 0.0091 | 2.920 to 3.134 | 0.0072 to 0.0164 |
| Cs–Br | 65 | 3.758 | 0.0201 | 0.0082 | 0.0757 | 3.520 to 4.078 | 0.0253 to 0.2166 |
| Hg–Br from 2.53 Å | 2 | 2.537 | 0.0001 | 0.0017 | 0.0055 | 2.526 to 2.548 | 0.0052 to 0.0058 |
| Hg–Br from 2.82 Å | 2 | 2.826 | 0.0000 | 0.0045 | 0.0353 | 2.819 to 2.833 | 0.0322 to 0.0384 |
| Pb–Br | 18 | 2.973 | 0.0120 | 0.0028 | 0.0144 | 2.830 to 3.322 | 0.0086 to 0.0281 |

The atoms' vibrations in S594, where β is the reduced partition function ratio for a nominal isotope one unit heavier than the element's mean mass
| Element | Kinetic energy at 300 K (meV) | Mean force constant (N/m) | 1000 ln β per mass unit at 300 K | At 600 K |
| --- | --- | --- | --- | --- |
| Mn | 40.26 | 65 | 1.03 | 0.26 |
| Br | 39.42 | 41 | 0.31 | 0.08 |
| Sr | 40.12 | 94 | 0.59 | 0.15 |
| Cs | 38.97 | 21 | 0.06 | 0.01 |
| Hg | 39.34 | 91 | 0.11 | 0.03 |
| Pb | 39.23 | 75 | 0.08 | 0.02 |

Limits and warnings
The motion is harmonic, so the peaks are symmetric. These values have no error bar of their own.
The potential has no spins, so magnetic order, its heat capacity and its coupling to the lattice are left out.
In S594 58% of the rms force at 300 K isn't harmonic, so its values at that temperature and above are rough.
No separate long-range electric term is added to the phonons, so the splitting of longitudinal from transverse optical modes is missing at Γ and rough near it.
The Cs–Br shell has no clear end, as the next distance after 4.078 Å is 4.212 Å.
Neutrons are strongly absorbed by natural Hg, and that absorption is left out.

Wall time and hardware
The phonons, the pair distributions and the neutron spectra together, in the learned potential, for S594 (40 atoms in the cell): 30 s on one H100 and 20 CPU cores, both shared with up to five other calculations.
